# Carrier masses: Al5N3P2O12, polymorph S4

The nominal charges in Al5N3P2O12 are Al +3, N +5, P -3 and O -2.

Band edges (VASP, r²SCAN without spin–orbit coupling; interpolated by BoltzTraP2)
| State | Share that it stands for at 300 K | k-points | Valence top (eV) | Conduction bottom (eV) | Gap (eV) | Fit's miss at held-out points (meV) |
| --- | --- | --- | --- | --- | --- | --- |
| S4 | 1.00 | 112 | 2.955 | 7.098 | 4.143 | 0.1 |

Effective masses at 300 K and a net doping of 10¹⁷ per cm³, in mₑ (BoltzTraP2; the conductivity mass is the harmonic mean of three perpendicular axes; k and [u v w], a lattice direction within 8°, refer to the cell that was run, which may be oblique and unlike the conventional one, and directions in round brackets are Cartesian in its frame; ± is the largest change with a tenth of the k-points left out)
| State | Carriers | Edge's character in the run that relaxed the cell | Edge at k | Valleys there, with spin | Band's width (eV) | Conductivity mass | Lightest | Heaviest | Density-of-states mass |
| --- | --- | --- | --- | --- | --- | --- | --- | --- | --- |
| S4 | holes | O p 57%, P p 17%, P s 14% | (0.5, 0.5, 0) | 2 | 0.06 | over 30 | 28 along [1 0 0] | over 30 along (−0.03, 0.99, −0.14) | flat |
| S4 | electrons | N p 88% | (0.5, 0, 0.5) | 2 | 0.02 | over 30 | over 30 along (−0.64, 0.77, 0.05) | over 30 along (0.09, 0.01, 1.00) | flat |

The undoped crystal, with the gap for atoms at rest widened by 3.65 eV, as the dielectric-dependent hybrid of r²SCAN widens it
| State | T (K) | Gap (eV) | N_c (per cm³) | N_v (per cm³) | Carriers of each kind (per cm³) |
| --- | --- | --- | --- | --- | --- |
| S4 | 300 | 7.79 | 2.5×10²¹ | 1.7×10²¹ | 7.8×10⁻⁴⁵ |
| S4 | 600 | 7.79 | 3.0×10²¹ | 2.4×10²¹ | 5.3×10⁻¹² |
| S4 | 900 | 7.79 | 3.4×10²¹ | 2.7×10²¹ | 0.48 |

No mobility from the Boltzmann equation
For holes: The holes' conductivity mass is over 3 electron masses, so they would go only about an atomic spacing between collisions, and band transport doesn't describe them.
For electrons: The electrons' conductivity mass is over 3 electron masses, so they would go only about an atomic spacing between collisions, and band transport doesn't describe them.

Wall time and hardware
VASP, r²SCAN, the density and the bands at 112 k-points, with their fit; 44 atoms; 2512 s on 16 CPUs (AMD EPYC)
BoltzTraP2, four fits of the bands with their transport sums; 44 atoms; 18 s on 4 CPUs (Intel Xeon)
BoltzTraP2, one fit with the sums for the Hall factor; 44 atoms; 5 s on 16 CPUs (AMD EPYC)
